# Charges and bonding: Ti2Sn3S7O28, polymorph S9

Calculated with VASP (r²SCAN+rVV10, r²SCAN and HSE06).

The nominal charges in Ti2Sn3S7O28 are Ti +4, Sn +2, S +6 and O -2.

Charges and bonding of Ti2Sn3S7O28 in polymorph S9
Structure: S9 (P1), 40 atoms
Method: Bader basins of the density in r²SCAN with rVV10, by critic2

Bader charges (e) and basin volumes (Å³), as each element's mean (± is the change with lighter settings and to HSE06, and at least 0.01)
Ti: +2.37 ± 0.08, nominal charge +4, volume 7.2, sites from +2.36 to +2.38
Sn: +1.98 ± 0.02, nominal charge +2, volume 19.1, sites from +1.57 to +2.70
S: +3.68 ± 0.03, nominal charge +6, volume 5.5, sites from +2.38 to +3.91
O: -1.30 ± 0.01, nominal charge -2, volume 15.7, sites from -1.36 to -1.02
Nominal charges are assumed with the formula, for every polymorph alike, and need not be this structure's oxidation states

Hirshfeld charges (e), as each element's mean
Ti +0.58, Sn +0.62, S +0.49, O -0.23

Least density on the line between neighbours (e/Å³), as a mean, with their mean distance and the ELF there
S–O: 2.08 at 1.47 Å, ELF 0.81
Ti–O: 0.69 at 1.97 Å, ELF 0.17
Sn–O: 0.52 at 2.18 Å, ELF 0.22

Range of the smooth density's electrostatic energy at the nuclei, among each element's sites (eV; not core levels: no exchange, correlation or one-centre terms)
Ti 0.60, Sn 1.68, S 2.13, O 1.47

Wall time and hardware
Rough PBE steps, only to start the orbitals (for the charges), in VASP at 600 eV, 40 atoms of S9 (P1), 12 k-points, 174 bands: 363 s on 16 CPU cores (Intel(R) Xeon(R) Processor @ 2.80GHz)
r²SCAN+rVV10, self-consistent (for the charges), in VASP at 600 eV, 40 atoms of S9 (P1), 12 k-points, 174 bands: 629 s on 16 CPU cores (Intel(R) Xeon(R) Processor @ 2.80GHz)
r²SCAN+rVV10, ELF of converged orbitals (for the charges), in VASP at 600 eV, 40 atoms of S9 (P1), 12 k-points, 176 bands: 13 s on 16 CPU cores (Intel(R) Xeon(R) Processor @ 2.80GHz)
Rough PBE steps, only to start the orbitals (for the charges' error bars), in VASP at 500 eV, 40 atoms of S9 (P1), 4 k-points, 176 bands: 77 s on 16 CPU cores (AMD EPYC)
r²SCAN, self-consistent (for the charges' error bars), in VASP at 500 eV, 40 atoms of S9 (P1), 4 k-points, 176 bands: 99 s on 16 CPU cores (AMD EPYC)
HSE06, self-consistent from converged r²SCAN orbitals (for the charges' error bars), in VASP at 500 eV, 40 atoms of S9 (P1), 4 k-points, 152 bands: 1532 s on 16 CPU cores (AMD EPYC)
Bader basins in critic2, 40 atoms of S9 (P1), grid 72×144×180: 6.3 s with 16 CPU threads (Intel(R) Xeon(R) Processor @ 2.80GHz)
Hirshfeld charges in critic2, 40 atoms of S9 (P1), grid 72×144×180: 13.6 s with 16 CPU threads (Intel(R) Xeon(R) Processor @ 2.80GHz)
